# Self-consistent phonons for S32: TlAgAs3AuO9

Its self-consistent runs, the preliminary ones and those for corrections included. Energies and band edges depend on the cutoff and k-points, and different programs and functionals share no zero. A gap that is reported also takes in k-points off these meshes
| Program | Functional | Cutoff (eV) | Cell | Å³/atom | k-points | Energy (eV) | Band edges on its mesh (eV) | Pressure (GPa) | Largest force (eV/Å) |
| --- | --- | --- | --- | --- | --- | --- | --- | --- | --- |
| Our DFT code | r2scan+rvv10 | 500 | Tl2Ag2Au2As6O18 | 12.942 | 12 | −103830.01253 | 9.4869 11.1349 | −0.628 | 0.0905 |
| Our DFT code | r2scan+rvv10 | 500 | Tl2Ag2Au2As6O18 | 12.899 | 12 | −103830.01640 | 9.5404 11.2001 | 0.000 | 0.0096 |
| Our DFT code | r2scan+rvv10 | 500 | Tl2Ag2Au2As6O18 | 12.899 | 37 | −103830.01717 | 9.5340 11.2001 | 0.000 | 0.0090 |
| Our DFT code | r2scan+rvv10 | 500 | Tl2Ag2Au2As6O18 | 12.899 | 12 | −103830.01718 | 9.4658 11.3427 | 0.000 | 0.0091 |
| Our DFT code | r2scan+rvv10 | 500 | Tl4Ag4Au4As12O36 | 13.040 | 6 | −207656.39718 | 9.3474 11.1109 | −0.040 | 3.3400 |
| Our DFT code | r2scan+rvv10 | 500 | Tl4Ag4Au4As12O36 | 13.040 | 6 | −207656.85662 | 9.2648 11.0682 | −0.479 | 3.4234 |
| Our DFT code | r2scan+rvv10 | 500 | Tl4Ag4Au4As12O36 | 13.040 | 6 | −207657.48406 | 9.2868 11.0004 | −0.986 | 3.2634 |
| Our DFT code | r2scan+rvv10 | 500 | Tl4Ag4Au4As12O36 | 13.040 | 6 | −207656.31027 | 9.2905 10.9939 | −0.095 | 4.7406 |
| Our DFT code | r2scan+rvv10 | 500 | Tl4Ag4Au4As12O36 | 13.040 | 6 | −207657.02683 | 9.2493 11.0247 | −0.566 | 3.1151 |
| Our DFT code | r2scan+rvv10 | 500 | Tl4Ag4Au4As12O36 | 13.040 | 6 | −207656.87969 | 9.2849 11.0133 | −0.393 | 3.2010 |
| Our DFT code | r2scan+rvv10 | 500 | Tl4Ag4Au4As12O36 | 13.040 | 6 | −207657.30385 | 9.3268 11.0894 | −0.723 | 2.9513 |
| Our DFT code | r2scan+rvv10 | 500 | Tl4Ag4Au4As12O36 | 13.040 | 6 | −207657.68244 | 9.3103 11.0860 | −1.048 | 2.5783 |
| Our DFT code | r2scan+rvv10 | 500 | Tl4Ag4Au4As12O36 | 13.040 | 6 | −207657.12761 | 9.3119 11.0064 | −0.604 | 2.9855 |
| Our DFT code | r2scan+rvv10 | 500 | Tl4Ag4Au4As12O36 | 13.040 | 6 | −207656.42622 | 9.2563 11.0306 | −0.825 | 3.4074 |
| Our DFT code | r2scan+rvv10 | 500 | Tl4Ag4Au4As12O36 | 13.040 | 6 | −207656.42675 | 9.3138 11.0369 | −0.420 | 2.8503 |
| Our DFT code | r2scan+rvv10 | 500 | Tl4Ag4Au4As12O36 | 13.040 | 6 | −207657.02792 | 9.2890 11.0925 | −0.533 | 2.8295 |
| Our DFT code | r2scan+rvv10 | 500 | Tl4Ag4Au4As12O36 | 13.040 | 6 | −207656.73922 | 9.3333 11.0527 | 0.058 | 3.6848 |
| Our DFT code | r2scan+rvv10 | 500 | Tl4Ag4Au4As12O36 | 13.040 | 6 | −207656.55193 | 9.2418 11.0232 | −0.935 | 3.4617 |
